# Molecular dynamics: survival, melting and thermal motion: MnSnOF6, polymorph S6

The nominal charges in MnSnOF6 are Mn +4, Sn +4, O -2 and F -1.

Heating polymorph S6 at 20 K/ps and zero pressure in the learned potential (288 atoms, classical nuclei, and no surface, so a crystal superheats); ± is the standard error over runs, or half the step between readings if larger
run   mean order stays under 0.25 (K)  all atoms flow (K)  run ended (K)
1     1720                             1720                1920, flowing
2     1720                             1760                1920, flowing
3     1800                             1840                2000, flowing
mean  1747 ± 27                        1773 ± 35

The melt less the crystal, both at 1240 K; ± is from five blocks of 8 ps in all, doubled for their correlation, and leaves out slower swings of the melt, which may not have settled in so short a run
enthalpy, the heat of melting (meV/atom)  100 ± 10
change of volume (Å³/atom)                3.54 ± 0.20

A slab of the crystal beside its melt, which began as a third of the box, 40 ps at each temperature after 4 ps of settling; the rise is between the run's first and last 6 ps, so it misses what melted sooner and can be small where the slab has gone; ± is from the enthalpy's scatter, allowing for its correlation; only growth shows that a run is below the melting point, since a slab can stand this long above it
T (K)  enthalpy's rise (% of the heat of melting)  slab's atoms still in place, steadiest element (%)  melt on the lattice (%)
990    -8 ± 3                                      83                                                  3 to 5
1110   -2 ± 4                                      81                                                  6 to 6
1230   -19 ± 6                                     88                                                  5 to 5
1360   11 ± 5                                      38                                                  3 to 8
1480   56 ± 6                                      1                                                   4 to 3
1600   23 ± 7                                      2                                                   5 to 3

Fixed temperatures, 50 ps each; ± is from five blocks; the enthalpy is from the crystal at rest; order is 1 at rest, and falls to 0 in a liquid but also where whole layers slide or groups turn; moves are over the last 40 ps, after settling; relaxed is the last frame at 0 K against the start
T set (K)  found (K)  enthalpy (meV/atom)  V (Å³/atom)     mean order  elements' order  atoms beyond 2 Å, 6 Å (%)  relaxed (meV/atom)
300        299        77.8 ± 1.1           14.950 ± 0.009  1.00        0.94 to 1.01     0, 0                       -0.2
550        554        143.8 ± 1.2          15.002 ± 0.012  0.94        0.92 to 0.98     0, 0                       0.3
775        774        200.8 ± 1.8          15.046 ± 0.020  0.89        0.87 to 0.96     0, 0                       -0.2
1000       979        254.4 ± 1.1          15.104 ± 0.014  0.84        0.79 to 0.95     0, 0                       0.2
1250       1234       324.3 ± 2.3          15.274 ± 0.019  0.77        0.71 to 0.93     1, 0                       0.3

Straight lines through the runs set at 300, 550, 775, 1000 and 1250 K, against the temperatures found
volume expansion (10⁻⁶/K)  22 ± 4
heat capacity (k/atom)     3.05 ± 0.03

Motion with no defects put in: the thermal factor B at 300 K, which is 8π² times an atom's variance along one direction, among those that kept to one site; and the moves from start to end of 40 ps at 1250 K; D is an upper limit where under two atoms went 6 Å
element  B (Å²)                  atoms in B  atoms beyond 2 Å  beyond 6 Å  D (cm²/s)
O        under four kept a site  0           2 of 32           0           not resolved
F        1.73 ± 0.02             192         0 of 192          0           not resolved
Mn       0.66 ± 0.02             32          0 of 32           0           not resolved
Sn       0.55 ± 0.02             32          0 of 32           0           not resolved

Configurations for which the potential warned that its answers are less reliable, which the errors here leave out
in                        share (%)
the runs beside the melt  42

Wall time and hardware
Molecular dynamics (heating, beside the melt, fixed temperatures) in the learned potential, 288 to 864 atoms, 421784 configurations: 1519 s on one NVIDIA H100 shared with up to 1 other run
